# Excerpts of the magnetic runs: Ce2CuSi3S9F (part 4 of 4)

These runs are our DFT code's, and start from VASP's structure. Unless another functional is named they are based on r²SCAN, with a Hubbard U where the polymorph has one.

The nominal charges in Ce2CuSi3S9F are Ce +3, Cu +1, Si +4, S -2 and F -1.

Our DFT code, linear response in r²SCAN+U, polymorph S7, in a first state, with U in = Ce 4.0 eV, cell repeated 2×1×1
Crystal: 96 atoms, lattice volume = 2071.517 Å³
The response gave no U.

Mean energy of the shell's filled levels (eV), polymorph S7, and the U at which r²SCAN+U meets HSE06: U in + (HSE06 − at U in) / (at U in + 1 − at U in)
element  measured from                      HSE06  at U in  at U in + 1  U (eV)
Ce       the mean of the filled S p levels  1.844  0.989    0.457        2.39

Our DFT code, linear response in r²SCAN+U, polymorph S7, in the lowest state of the search below, with U in = Ce 2.39 eV, cell repeated 2×1×1
Crystal: 96 atoms, lattice volume = 2071.517 Å³
The response gave no U.

U by element, polymorph S7. The U used comes from the state before the last search, as the mean over that element's sites, and the last column is how far it moves when recalculated in that search's lowest state
element  U used (eV)  from              change (eV)
Ce       2.39         matched to HSE06  no usable value

Occupation-matrix control in r²SCAN+U, polymorph S7, Ce with 1 electrons: 11 of 11 starts converged (its two orbital bases give 11 distinct high-spin fillings), and the lowest 10 are listed.
  
start                above lowest (eV an ion)  gap (eV)  moments (μB)
↑ xz2, ↓ none        0.0000                    1.89      Ce |m| 0.97 to 0.99
↑ x(x2-3y2), ↓ none  0.0000                    1.89      Ce |m| 0.97 to 0.99
↑ xyz, ↓ none        0.0000                    1.89      Ce |m| 0.97 to 0.99
↑ x(y2-z2), ↓ none   0.0001                    1.89      Ce |m| 0.97 to 0.99
↑ y(z2-x2), ↓ none   0.0001                    1.89      Ce |m| 0.97 to 0.99
↑ z3, ↓ none         0.0001                    1.89      Ce |m| 0.97 to 0.99
↑ y(3x2-y2), ↓ none  0.0001                    1.89      Ce |m| 0.97 to 0.99
↑ yz2, ↓ none        0.0001                    1.89      Ce |m| 0.97 to 0.99
↑ y3, ↓ none         0.0001                    1.89      Ce |m| 0.97 to 0.99
↑ z(x2-y2), ↓ none   0.0021                    1.89      Ce |m| 0.97 to 0.99

The routes to the ground state at that U, polymorph S7. Each is named for its start, which the run is free to leave. The fillings tried have the nominal charge's count of electrons, or one within an electron of it. Where none of them beat the state that the search began with, an element's lowest filling is that state's
route                          E (eV)         gap (eV)  moments (μB)
lowest of all                  -92127.41145   1.886     Ce +0.99,+0.97,+0.99,+0.97,+0.98,+0.97
each element's lowest filling  -92127.41103   1.886     Ce +0.99,+0.97,+0.99,+0.97,+0.98,+0.97
Our code's search              -92127.41104   1.898     Ce +0.99,+0.97,+0.98,-0.97,+0.98,+0.97
U-ramping                      not converged            none

The state that goes on, after relaxation of the cell and atoms in r²SCAN+U+D4, polymorph S7
state      atoms  volume (Å³ an atom)  space group  E (eV)        gap (eV)  moments (μB)
filling 1  48     21.725               P1           -92132.92402  1.873     Ce +0.99,+0.97,+0.99,+0.97,+0.98,+0.98

The primitive cell to which the supercells and wavevectors below refer, and its spins, polymorph S7
a =   5.7081   0.0163  -0.0134  (Å; length 5.708)
b =  -0.5077  12.5327  -0.0047  (Å; length 12.543)
c =  -1.8159  -5.5886  14.5823  (Å; length 15.722)
element  fractional position   moment (μB)
Ce       0.1142 0.3642 0.9002  +0.99
Ce       0.7440 0.9448 0.1051  +0.97
Ce       0.4575 0.3604 0.5622  +0.99
Ce       0.0668 0.9479 0.7686  +0.97
Ce       0.7996 0.3628 0.2282  +0.98
Ce       0.4037 0.9451 0.4369  +0.98

Collinear spin orders in r²SCAN+U, polymorph S7, with the occupation matrices held (which in tests changed such energies by up to about a third): the lowest 14 of 31, each against parallel spins in its own supercell (rows of the matrix on the primitive cell)
supercell    spins         above parallel (meV a primitive cell)  gap (eV)
110/020/001  uuduuddduddu  -0.750                                 1.86
200/010/001  uddduuduuudd  -0.714                                 1.86
110/020/001  uddduuduuudd  -0.590                                 1.86
110/020/001  uduudududdud  -0.519                                 1.86
110/020/001  uuduuudduddd  -0.508                                 1.86
110/020/001  uuuuuudddddd  -0.506                                 1.86
110/020/001  udddudduuudu  -0.494                                 1.86
110/020/001  udduddduuduu  -0.480                                 1.86
110/020/001  uduuuddudddu  -0.476                                 1.86
110/020/001  uuuduudddudd  -0.475                                 1.86
100/010/001  uuuddd        -0.460                                 1.84
100/010/001  uuuudd        -0.434                                 1.84
110/020/001  uuudddddduuu  -0.420                                 1.86
100/010/001  uddduu        -0.393                                 1.84

The order that is called the lowest from here on, polymorph S7
uuduuddduddu in 110/020/001

Heisenberg fit, E = −Σ J s·s′ over pairs of unit spins within 7.78 Å, polymorph S7: 31 orders, rms energy 0.419 meV, rms miss of an order that is left out 0.053 meV
pair   distance (Å)  pairs a cell  J (meV)         error (meV)
Ce–Ce  4.86–4.89     3             -0.025          0.003
Ce–Ce  5.66–5.71     7             -0.019          0.001
Ce–Ce  5.76–5.78     2             -0.041          0.005
Ce–Ce  5.82–5.86     3             -0.022          0.004
Ce–Ce  6.06–6.10     4             -0.004          0.003
Ce–Ce  6.11–6.11     1             0.008           0.007
Ce–Ce  6.18–6.18     1             -0.009          0.006
Ce–Ce  7.36–7.41     5             -0.005          0.002
Ce–Ce  7.43–7.45     5             0.000           0.002
Ce–Ce  7.48–7.50     2             not determined
Ce–Ce  7.59–7.64     3             not determined
Ce–Ce  7.64–7.66     2             not determined
Ce–Ce  7.74–7.75     2             not determined

Our DFT code, HSE06, polymorph S7, the lowest order, run in supercell 110/020/001
Crystal: 96 atoms, lattice volume = 2085.630 Å³
Magnetization: 0.0000 μB (348.0000 up, 348.0000 down)
Absolute magnetization: 12.8131 μB (∫|ρ↑−ρ↓|, with the PAW one-centre terms)
E sigma→0 (E₀):  -183847.477324 eV

Our DFT code, HSE06, polymorph S7, a rival (uddduuduuudd in 110/020/001), run in supercell 110/020/001
Crystal: 96 atoms, lattice volume = 2085.630 Å³
Magnetization: 0.0000 μB (348.0000 up, 348.0000 down)
Absolute magnetization: 12.8459 μB (∫|ρ↑−ρ↓|, with the PAW one-centre terms)
E sigma→0 (E₀):  -183847.477362 eV

That rival above the lowest order, polymorph S7. It is the closest among the orders that fit one supercell with the lowest, kept their moments before the hybrid and differ from it in the fitted pairs' alignments. The hybrid's difference is rounded to a hundredth of a meV
functional  meV a primitive cell
r²SCAN+U    0.160
HSE06       -0.020
other orders that lie below that rival in r²SCAN+U and weren't run in HSE06: 1, the nearest within 0.036 meV of the lowest

Classical Monte Carlo on the fitted couplings, without anisotropy, polymorph S7. Those that aren't determined keep the damped fit's own values. The order parameter m is the root of the spins' share in their strongest wavevector, and the other columns are the largest cell's. χ is from the net moment's mean square with nothing subtracted, so in a cell with a net moment it grows with the cell
T (K)   m, 384 spins  m, 1440 spins  m, 4608 spins  C (k_B a spin)  χ (μB/T a spin)  net moment / saturation  wavevector
0.0643  0.842         0.846          0.854          1.19            0.168            0.003                    0.5 0 0
0.0853  0.769         0.769          0.823          1.00            0.163            0.003                    0.5 0 0
0.113   0.700         0.729          0.742          1.02            0.184            0.004                    0.5 0 0
0.15    0.605         0.630          0.621          1.26            0.178            0.005                    0.5 0 0
0.199   0.537         0.473          0.424          1.53            0.212            0.006                    0.5 0 0
0.265   0.361         0.221          0.138          1.49            0.211            0.007                    0.5 0.125 0
0.351   0.265         0.152          0.091          0.54            0.213            0.008                    0.5 0.125 0
0.466   0.241         0.135          0.080          0.36            0.213            0.009                    0.5 0.25 0

Peaks in that Monte Carlo, polymorph S7
spins  peak of m's variance (K)  maximum of smoothed C (K)  its height (k_B a spin)
384    0.1                       0.247                      1.56
1440   0.12                      0.214                      1.83
4608   0.21                      0.23                       1.82
peak of m's variance for 8 sets of couplings drawn from the fit's errors, each cooled through half as many temperatures, 384 spins (K): 0.08, 0.07, 0.15, 0.16, 0.23, 0.19, 0.21, 0.2
their standard deviation (K): 0.06
m at the lowest temperature (0.0126 K), from the smallest cell to the largest: 0.958, 0.972, 0.973
the largest cell's strongest wavevector at the 40 temperatures below the peak: 0.5 0 0 at 40
its highest m there: 0.973

The lowest order after its own relaxation in r²SCAN+U+D4, polymorph S7. A supercell has its own k-mesh, so this energy doesn't compare with the primitive cell's
state         atoms  volume (Å³ an atom)  space group  E (eV)         gap (eV)  moments (μB)
lowest order  96     21.725               P1           -184265.84733  1.864     Ce |m| 0.97 to 0.99



Our DFT code, the run with spin–orbit coupling, polymorph S7. Fully relativistic potentials give this energy a zero of its own.
  R²SCAN+U gives a shell that isn't half full too little orbital moment, in an f shell by several times, so its orbital and total
  moments here are unreliable
Magnetization: |M| = 0.0000 μB,  M = (+0.0000, -0.0000, -0.0000) μB
E sigma→0 (E₀):  -184049.574327 eV
Magnetization: |M| = 0.0000 μB,  M = (+0.0000, +0.0000, -0.0000) μB
E sigma→0 (E₀):  -184049.574335 eV
--- Hubbard shell moments (per corrected site; Tr N in electrons; μ in μ_B) ---
  shell 0 (Ce): Tr N=1.1649  μ_S=(-1.0010, -0.0000, +0.0001)  μ_L=(+0.1961, +0.0000, -0.0076)  μ=(-0.8049, -0.0000, -0.0075)
  shell 1 (Ce): Tr N=1.1533  μ_S=(-1.0040, -0.0002, -0.0001)  μ_L=(+0.2014, +0.0006, +0.0016)  μ=(-0.8026, +0.0004, +0.0015)
  shell 2 (Ce): Tr N=1.1605  μ_S=(-0.9994, +0.0000, +0.0000)  μ_L=(+0.2016, -0.0004, -0.0059)  μ=(-0.7977, -0.0004, -0.0059)
  shell 3 (Ce): Tr N=1.1507  μ_S=(+1.0044, +0.0002, -0.0000)  μ_L=(-0.2034, -0.0036, +0.0020)  μ=(+0.8009, -0.0034, +0.0020)
  shell 4 (Ce): Tr N=1.1538  μ_S=(+0.9977, -0.0001, -0.0001)  μ_L=(-0.2064, +0.0007, +0.0095)  μ=(+0.7913, +0.0006, +0.0094)
  (the other shells' lines are left out)

Our DFT code, high-frequency dielectric tensor by linear response in HSE06, polymorph S7, and the hybrid's share of exact exchange
  5.143   -0.022    0.045
 -0.022    4.822    0.264
  0.045    0.264    5.197
3 / trace = 3 / 15.162 = 0.198
Our DFT code warned that the k-mesh looks too coarse for this response.

On the structure relaxed in r2SCAN+EpsX+D4, polymorph S7 (96 atoms, P1, 21.52 Å³ an atom). The gaps are between the points of a coarse k-mesh, and so are upper limits
method and order                E (eV)         gap (eV)  net moment (μB)  moments (μB)
r2SCAN+EpsX+D4, lowest order    -184243.51516  3.608     0.0              Ce |m| 0.97 to 0.99
r2SCAN+EpsX+D4, parallel spins  -184243.51397  3.537     12.0             Ce |m| 0.97 to 0.99
HSE06+D4, lowest order          -183874.78125  3.124     0.0              Ce |m| 0.96 to 0.98

The lowest order's own cell after that relaxation, and its moments over 0.3 μB, polymorph S7
a =  11.3729   0.0282  -0.0152  (Å; length 11.373)
b =  -5.1758 -12.5242   0.0195  (Å; length 13.552)
c =   1.7922   5.5854 -14.5270  (Å; length 15.667)
element  fractional position   moment (μB)
Ce       0.8749 0.6354 0.0987  +0.99
Ce       0.9006 0.0558 0.8945  +0.97
Ce       0.0491 0.6399 0.4370  -0.99
Ce       0.5600 0.0529 0.2313  +0.97
Ce       0.2188 0.6374 0.7711  +0.99
Ce       0.7301 0.0554 0.5628  -0.98
Ce       0.3749 0.6354 0.0987  -0.99
Ce       0.4006 0.0558 0.8945  -0.97
Ce       0.5491 0.6399 0.4370  +0.99
Ce       0.0600 0.0529 0.2313  -0.97
Ce       0.7188 0.6374 0.7711  -0.99
Ce       0.2301 0.0554 0.5628  +0.98

Starting structure, polymorph S76, from a relaxation in r²SCAN+rVV10 that didn't meet its tolerances
atoms  volume (Å³ an atom)
16     22.011

Our DFT code, linear response in r²SCAN+U, polymorph S76, in a first state, with U in = Ce 4.0 eV, cell repeated 2×2×1
Crystal: 64 atoms, lattice volume = 1408.730 Å³
The response gave no U.

Mean energy of the shell's filled levels (eV), polymorph S76, and the U at which r²SCAN+U meets HSE06: U in + (HSE06 − at U in) / (at U in + 1 − at U in)
element  measured from                      HSE06  at U in  at U in + 1  U (eV)
Ce       the mean of the filled S p levels  1.787  0.912    0.367        2.39

Our DFT code, linear response in r²SCAN+U, polymorph S76, in the lowest state of the search below, with U in = Ce 2.39 eV, cell repeated 2×2×1
Crystal: 64 atoms, lattice volume = 1408.730 Å³
The response gave no U.

Mean energy of the shell's filled levels (eV), polymorph S76, and the U at which r²SCAN+U meets HSE06: U in + (HSE06 − at U in) / (at U in + 1 − at U in)
element  measured from                      HSE06  at U in  at U in + 1  U (eV)
Ce       the mean of the filled S p levels  1.787  1.803    1.25         2.42

U by element, polymorph S76. The U used comes from the state before the last search, as the mean over that element's sites, and the last column is how far it moves when recalculated in that search's lowest state
element  U used (eV)  from              change (eV)
Ce       2.39         matched to HSE06  0.03

Occupation-matrix control in r²SCAN+U, polymorph S76, Ce with 1 electrons: 11 of 11 starts converged, and the lowest 10 end within 1 meV an ion of each other.
  
above lowest (eV an ion)  gap (eV)  moments (μB)
0.0000                    1.91      Ce +1.00,+0.99

The routes to the ground state at that U, polymorph S76. Each is named for its start, which the run is free to leave. The fillings tried have the nominal charge's count of electrons, or one within an electron of it. Where none of them beat the state that the search began with, an element's lowest filling is that state's
route                          E (eV)         gap (eV)  moments (μB)
lowest of all                  -30709.01481   1.909     Ce +1.00,+0.99
each element's lowest filling  -30709.01269   1.906     Ce +1.00,+0.99
Our code's search              -30709.0148    1.91      Ce +1.00,+0.99
U-ramping                      not converged            none

Unlike fillings after relaxation of the cell and atoms in r²SCAN+U+D4, polymorph S76. The spin orders are calculated on filling 1
state      atoms  volume (Å³ an atom)  space group  E (eV)        gap (eV)  moments (μB)
filling 1  16     22.265               P1           -30710.92119  1.84      Ce +1.00,+1.00
filling 2  16     22.265               P1           -30710.92118  1.843     Ce +1.00,+1.00

The primitive cell to which the supercells and wavevectors below refer, and its spins, polymorph S76
a =   5.5389   0.0072   0.0168  (Å; length 5.539)
b =   0.1212   6.4171  -0.0218  (Å; length 6.418)
c =   2.3089  -0.0669  10.0302  (Å; length 10.293)
element  fractional position   moment (μB)
Ce       0.7943 0.1131 0.9326  +1.00
Ce       0.3627 0.6015 0.6764  +1.00

Collinear spin orders in r²SCAN+U, polymorph S76, with the occupation matrices held (which in tests changed such energies by up to about a third): the lowest 14 of 22, each against parallel spins in its own supercell (rows of the matrix on the primitive cell)
supercell    spins     above parallel (meV a primitive cell)  gap (eV)
100/010/002  uudd      -0.032                                 1.84
101/011/004  uuuudddd  0.037                                  1.85
100/020/001  uudd      0.052                                  1.85
100/011/002  uudd      0.053                                  1.85
100/020/001  uddu      0.057                                  1.84
100/011/002  uddu      0.059                                  1.86
101/011/002  uddu      0.077                                  1.85
110/020/001  uddu      0.079                                  1.86
101/011/004  uuduuddd  0.085                                  1.85
110/021/002  uudduudd  0.091                                  1.85
110/021/002  udduuddu  0.101                                  1.85
101/011/002  uudd      0.108                                  1.85
110/020/001  uudd      0.109                                  1.86
200/010/001  uddu      0.113                                  1.85

The order that is called the lowest from here on, polymorph S76
uudd in 100/010/002

Heisenberg fit, E = −Σ J s·s′ over pairs of unit spins within 8.73 Å, polymorph S76: 22 orders, rms energy 0.126 meV, rms miss of an order that is left out 0.011 meV
pair   distance (Å)  pairs a cell  J (meV)  error (meV)
Ce–Ce  4.83–4.84     2             0.033    0.001
Ce–Ce  5.01–5.01     1             0.024    0.002
Ce–Ce  5.15–5.15     1             0.029    0.002
Ce–Ce  5.54–5.54     2             0.009    0.001
Ce–Ce  6.42–6.42     2             -0.012   0.001
Ce–Ce  8.08–8.08     1             -0.007   0.002
Ce–Ce  8.21–8.21     1             -0.006   0.002
Ce–Ce  8.39–8.39     2             -0.001   0.001
Ce–Ce  8.56–8.56     2             0.000    0.001

Our DFT code, HSE06, polymorph S76, the lowest order, run in supercell 100/010/002
Crystal: 32 atoms, lattice volume = 712.490 Å³
Magnetization: 0.0000 μB (116.0000 up, 116.0000 down)
Absolute magnetization: 4.3162 μB (∫|ρ↑−ρ↓|, with the PAW one-centre terms)
E sigma→0 (E₀):  -61282.714456 eV

Our DFT code, HSE06, polymorph S76, a rival (uu in 100/010/001), run in supercell 100/010/002
Crystal: 32 atoms, lattice volume = 712.490 Å³
Magnetization: 4.0000 μB (118.0000 up, 114.0000 down)
Absolute magnetization: 4.3225 μB (∫|ρ↑−ρ↓|, with the PAW one-centre terms)
E sigma→0 (E₀):  -61282.714442 eV

That rival above the lowest order, polymorph S76. It is the closest among the orders that fit one supercell with the lowest, kept their moments before the hybrid and differ from it in the fitted pairs' alignments. The hybrid's difference is rounded to a hundredth of a meV
functional  meV a primitive cell
r²SCAN+U    0.032
HSE06       0.010

Classical Monte Carlo on the fitted couplings, without anisotropy, polymorph S76. The order parameter m is the root of the spins' share in their strongest wavevector, and the other columns are the largest cell's. χ is from the net moment's mean square with nothing subtracted, so in a cell with a net moment it grows with the cell
T (K)   m, 384 spins  m, 1440 spins  m, 3584 spins  C (k_B a spin)  χ (μB/T a spin)  net moment / saturation  wavevector
0.0917  0.886         0.879          0.874          1.16            1.29             0.011                    0 0 0.5
0.122   0.846         0.835          0.828          1.15            1.58             0.014                    0 0 0.5
0.162   0.787         0.768          0.763          1.15            1.42             0.015                    0 0 0.5
0.214   0.687         0.664          0.655          1.17            1.61             0.019                    0 0 0.5
0.284   0.454         0.358          0.340          2.52            2.08             0.025                    0 0 0.5
0.378   0.221         0.131          0.092          0.63            1.52             0.025                    0 0.071 0.5
0.501   0.182         0.104          0.071          0.38            0.905            0.022                    0 0.143 0.5
0.665   0.166         0.094          0.062          0.20            0.66             0.022                    0 0.071 0.5

Peaks in that Monte Carlo, polymorph S76
spins  peak of m's variance (K)  maximum of smoothed C (K)  its height (k_B a spin)
384    0.29                      0.284                      1.85
1440   0.28                      0.284                      2.06
3584   0.29                      0.284                      2.11
peak of m's variance for 8 sets of couplings drawn from the fit's errors, each cooled through half as many temperatures, 384 spins (K): 0.27, 0.29, 0.28, 0.27, 0.25, 0.28, 0.31, 0.27
their standard deviation (K): 0.02
m at the lowest temperature (0.0136 K), from the smallest cell to the largest: 0.984, 0.983, 0.983
the largest cell's strongest wavevector at the 44 temperatures below the peak: 0 0 0.5 at 44
its highest m there: 0.983

The lowest order after its own relaxation in r²SCAN+U+D4, polymorph S76. A supercell has its own k-mesh, so this energy doesn't compare with the primitive cell's
state         atoms  volume (Å³ an atom)  space group  E (eV)        gap (eV)  moments (μB)
lowest order  32     22.265               P1           -61421.84277  1.851     Ce +1.00,+1.00,-1.00,-1.00



Our DFT code, the run with spin–orbit coupling, polymorph S76. Fully relativistic potentials give this energy a zero of its own.
  R²SCAN+U gives a shell that isn't half full too little orbital moment, in an f shell by several times, so its orbital and total
  moments here are unreliable
Magnetization: |M| = 0.0000 μB,  M = (+0.0000, +0.0000, +0.0000) μB
E sigma→0 (E₀):  -61349.637680 eV
Magnetization: |M| = 0.0000 μB,  M = (-0.0000, -0.0000, +0.0000) μB
E sigma→0 (E₀):  -61349.637681 eV
--- Hubbard shell moments (per corrected site; Tr N in electrons; μ in μ_B) ---
  shell 0 (Ce): Tr N=1.1590  μ_S=(+1.0082, +0.0000, -0.0000)  μ_L=(-0.2046, +0.0020, +0.0005)  μ=(+0.8036, +0.0020, +0.0005)
  shell 1 (Ce): Tr N=1.1588  μ_S=(+1.0065, -0.0001, -0.0001)  μ_L=(-0.2044, +0.0052, +0.0040)  μ=(+0.8021, +0.0051, +0.0039)
  shell 2 (Ce): Tr N=1.1590  μ_S=(-1.0082, -0.0000, +0.0000)  μ_L=(+0.2046, -0.0020, -0.0005)  μ=(-0.8036, -0.0020, -0.0005)
  shell 3 (Ce): Tr N=1.1588  μ_S=(-1.0065, +0.0001, +0.0001)  μ_L=(+0.2044, -0.0052, -0.0040)  μ=(-0.8021, -0.0051, -0.0039)

Our DFT code, high-frequency dielectric tensor by linear response in HSE06, polymorph S76, and the hybrid's share of exact exchange
  4.825   -0.030   -0.203
 -0.031    5.176    0.089
 -0.203    0.088    5.111
3 / trace = 3 / 15.112 = 0.199
Our DFT code warned that the k-mesh looks too coarse for this response.

On the structure relaxed in r2SCAN+EpsX+D4, polymorph S76 (32 atoms, P1, 22.175 Å³ an atom). The gaps are between the points of a coarse k-mesh, and so are upper limits
method and order                E (eV)        gap (eV)  net moment (μB)  moments (μB)
r2SCAN+EpsX+D4, lowest order    -61414.23599  3.544     0.0              Ce +0.99,+0.99,-0.99,-0.99
r2SCAN+EpsX+D4, parallel spins  -61414.23597  3.536     4.0              Ce +0.99,+0.99,+0.99,+0.99
HSE06+D4, lowest order          -61291.2943   3.068     0.0              Ce +0.99,+0.99,-0.99,-0.99

The lowest order's own cell after that relaxation, and its moments over 0.3 μB, polymorph S76
a =   5.5225   0.0411   0.0131  (Å; length 5.523)
b =   0.1601   6.4351  -0.0220  (Å; length 6.437)
c =  -0.9325  -0.1474  19.9694  (Å; length 19.992)
element  fractional position   moment (μB)
Ce       0.2604 0.1090 0.4660  +0.99
Ce       0.6948 0.5940 0.3384  +0.99
Ce       0.7604 0.1090 0.9660  -0.99
Ce       0.1948 0.5940 0.8384  -0.99

Starting structure, polymorph S8, as r²SCAN+rVV10 relaxed it
atoms  volume (Å³ an atom)
64     21.568

Our DFT code, linear response in r²SCAN+U, polymorph S8, in a first state, with U in = Ce 4.0 eV, cell repeated 1×1×1
Crystal: 64 atoms, lattice volume = 1380.365 Å³
Ce (atom 56 and its equivalents): n₀ = 1.1270, χ₀ = -0.0465 eV⁻¹, χ = -0.0399 eV⁻¹, U = 3.594 eV
Ce (atom 57 and its equivalents): n₀ = 1.1211, χ₀ = -0.0454 eV⁻¹, χ = -0.0389 eV⁻¹, U = 3.684 eV
Ce (atom 58 and its equivalents): n₀ = 1.1201, χ₀ = -0.0436 eV⁻¹, χ = -0.0378 eV⁻¹, U = 3.550 eV
Ce (atom 59 and its equivalents): n₀ = 1.1198, χ₀ = -0.0455 eV⁻¹, χ = -0.0390 eV⁻¹, U = 3.696 eV
Ce (atom 60 and its equivalents): n₀ = 1.1195, χ₀ = -0.0432 eV⁻¹, χ = -0.0375 eV⁻¹, U = 3.536 eV
Ce (atom 61 and its equivalents): n₀ = 1.1182, χ₀ = -0.0435 eV⁻¹, χ = -0.0376 eV⁻¹, U = 3.627 eV
Ce (atom 62 and its equivalents): n₀ = 1.1298, χ₀ = -0.0499 eV⁻¹, χ = -0.0420 eV⁻¹, U = 3.745 eV
Ce (atom 63 and its equivalents): n₀ = 1.1167, χ₀ = -0.0442 eV⁻¹, χ = -0.0380 eV⁻¹, U = 3.688 eV

Our DFT code, linear response in r²SCAN+U, polymorph S8, in the lowest state of the search below, with U in = Ce 3.64 eV, cell repeated 1×1×1
Crystal: 64 atoms, lattice volume = 1380.365 Å³
Ce (atom 56 and its equivalents): n₀ = 1.1342, χ₀ = -0.0509 eV⁻¹, χ = -0.0428 eV⁻¹, U = 3.710 eV
Ce (atom 57 and its equivalents): n₀ = 1.1282, χ₀ = -0.0499 eV⁻¹, χ = -0.0419 eV⁻¹, U = 3.808 eV
Ce (atom 58 and its equivalents): n₀ = 1.1270, χ₀ = -0.0477 eV⁻¹, χ = -0.0406 eV⁻¹, U = 3.663 eV
Ce (atom 59 and its equivalents): n₀ = 1.1269, χ₀ = -0.0500 eV⁻¹, χ = -0.0420 eV⁻¹, U = 3.819 eV
Ce (atom 60 and its equivalents): n₀ = 1.1263, χ₀ = -0.0472 eV⁻¹, χ = -0.0403 eV⁻¹, U = 3.652 eV
Ce (atom 61 and its equivalents): n₀ = 1.1252, χ₀ = -0.0478 eV⁻¹, χ = -0.0405 eV⁻¹, U = 3.753 eV
Ce (atom 62 and its equivalents): n₀ = 1.1374, χ₀ = -0.0547 eV⁻¹, χ = -0.0451 eV⁻¹, U = 3.858 eV
Ce (atom 63 and its equivalents): n₀ = 1.1236, χ₀ = -0.0485 eV⁻¹, χ = -0.0410 eV⁻¹, U = 3.811 eV

U by element, polymorph S8. The U used comes from the state before the last search, as the mean over that element's sites, and the last column is how far it moves when recalculated in that search's lowest state
element  U used (eV)  from             change (eV)
Ce       3.64         linear response  0.12

Occupation-matrix control in r²SCAN+U, polymorph S8, Ce with 1 electrons: 11 of 11 starts converged (its two orbital bases give 11 distinct high-spin fillings), and the lowest 10 are listed.
  
start                above lowest (eV an ion)  gap (eV)  moments (μB)
↑ x(y2-z2), ↓ none   0.0000                    2.29      Ce |m| 0.97 to 0.99
↑ y(3x2-y2), ↓ none  0.0000                    2.25      Ce |m| 0.97 to 0.99
↑ y3, ↓ none         0.0000                    2.25      Ce |m| 0.97 to 0.98
↑ z3, ↓ none         0.0001                    2.25      Ce |m| 0.97 to 0.98
↑ y(z2-x2), ↓ none   0.0002                    2.29      Ce |m| 0.97 to 0.99
↑ xyz, ↓ none        0.0002                    2.25      Ce |m| 0.97 to 0.98
↑ x(x2-3y2), ↓ none  0.0004                    2.25      Ce |m| 0.97 to 0.98
↑ xz2, ↓ none        0.0008                    2.25      Ce |m| 0.97 to 0.99
↑ z(x2-y2), ↓ none   0.0011                    2.26      Ce |m| 0.97 to 0.99
↑ x3, ↓ none         0.0011                    2.25      Ce |m| 0.97 to 0.99

The routes to the ground state at that U, polymorph S8. Each is named for its start, which the run is free to leave. The fillings tried have the nominal charge's count of electrons, or one within an electron of it. Where none of them beat the state that the search began with, an element's lowest filling is that state's
route                          E (eV)         gap (eV)  moments (μB)
lowest of all                  -122835.78599  2.285     Ce +0.98,-0.97,+0.98,-0.97,+0.98,+0.97,+0.99,+0.97
each element's lowest filling  -122835.78584  2.251     Ce +0.98,+0.97,+0.98,+0.97,+0.98,+0.97,+0.99,+0.97
Our code's search              -122835.78306  2.28      Ce -0.98,-0.97,-0.98,+0.97,-0.98,-0.97,+0.99,+0.97
U-ramping                      not converged            none

The state that goes on, after relaxation of the cell and atoms in r²SCAN+U+D4, polymorph S8
state      atoms  volume (Å³ an atom)  space group  E (eV)         gap (eV)  moments (μB)
filling 1  64     21.776               P1           -122843.16227  2.232     Ce +0.98,+0.97,+0.99,+0.97,+0.98,+0.97,+0.99,+0.97

The primitive cell to which the supercells and wavevectors below refer, and its spins, polymorph S8
a =   5.7110   0.0014   0.0211  (Å; length 5.711)
b =  -0.2022  13.1263  -0.0009  (Å; length 13.128)
c =  -1.1423  -3.7899  18.5868  (Å; length 19.004)
element  fractional position   moment (μB)
Ce       0.2271 0.8940 0.2616  +0.98
Ce       0.7203 0.4465 0.3955  +0.97
Ce       0.7296 0.1477 0.5127  +0.98
Ce       0.2476 0.7003 0.6471  +0.97
Ce       0.2417 0.3948 0.7616  +0.98
Ce       0.7415 0.9485 0.9000  +0.97
Ce       0.7224 0.6412 0.0088  +0.99
Ce       0.2532 0.1964 0.1473  +0.97

Collinear spin orders in r²SCAN+U, polymorph S8, with the occupation matrices held (which in tests changed such energies by up to about a third): the lowest 14 of 35, each against parallel spins in its own supercell (rows of the matrix on the primitive cell)
supercell    spins             above parallel (meV a primitive cell)  gap (eV)
101/010/002  dduduuuduududddu  -0.760                                 2.25
110/020/001  uuuuudduddddduud  -0.733                                 2.26
101/011/002  uuuuuduudddddudu  -0.726                                 2.23
110/020/001  ududuuuddududddu  -0.680                                 2.26
101/011/002  udududuududududd  -0.675                                 2.25
101/011/002  duuuuuuuuddddddd  -0.655                                 2.25
101/011/002  dduduuuduududddd  -0.621                                 2.23
101/011/002  duddddduuduuuuud  -0.598                                 2.25
100/010/001  uudduudd          -0.568                                 2.26
101/011/002  dduddduuuuduuudd  -0.502                                 2.25
100/010/001  udduuddu          -0.467                                 2.26
101/011/002  dduududduudduduu  -0.457                                 2.25
100/010/001  uddduudd          -0.437                                 2.28
101/011/002  duuddduuudduuudd  -0.393                                 2.25

The order that is called the lowest from here on, polymorph S8
dduduuuduududddu in 101/010/002

Heisenberg fit, E = −Σ J s·s′ over pairs of unit spins within 7.81 Å, polymorph S8: 35 orders, rms energy 0.446 meV, rms miss of an order that is left out 0.037 meV
pair   distance (Å)  pairs a cell  J (meV)         error (meV)
Ce–Ce  4.88–4.93     4             -0.010          0.002
Ce–Ce  5.68–5.71     10            -0.019          0.001
Ce–Ce  5.77–5.80     3             -0.033          0.002
Ce–Ce  5.83–5.85     2             -0.016          0.003
Ce–Ce  5.90–5.90     1             -0.028          0.005
Ce–Ce  6.01–6.05     3             -0.001          0.002
Ce–Ce  6.10–6.14     4             -0.002          0.002
Ce–Ce  6.17–6.17     1             -0.015          0.005
Ce–Ce  7.36–7.41     5             -0.003          0.002
Ce–Ce  7.43–7.47     8             0.000           0.001
Ce–Ce  7.48–7.52     3             0.000           0.002
Ce–Ce  7.57–7.62     2             not determined
Ce–Ce  7.63–7.68     4             -0.003          0.002
Ce–Ce  7.68–7.68     1             not determined
Ce–Ce  7.75–7.79     4             0.000           0.002




Classical Monte Carlo on the fitted couplings, without anisotropy, polymorph S8. Those that aren't determined keep the damped fit's own values. The order parameter m is the root of the spins' share in their strongest wavevector, and the other columns are the largest cell's. χ is from the net moment's mean square with nothing subtracted, so in a cell with a net moment it grows with the cell
T (K)   m, 512 spins  m, 1280 spins  m, 3072 spins  C (k_B a spin)  χ (μB/T a spin)  net moment / saturation  wavevector
0.0533  0.882         0.870          0.866          0.88            0.196            0.004                    0.5 0 0
0.0707  0.840         0.824          0.820          1.06            0.203            0.004                    0.5 0 0
0.0938  0.776         0.760          0.750          1.26            0.238            0.005                    0.5 0 0
0.124   0.688         0.652          0.654          1.44            0.236            0.006                    0.5 0 0
0.165   0.474         0.433          0.386          2.19            0.239            0.007                    0.5 0 0
0.219   0.296         0.213          0.145          0.89            0.273            0.009                    0.5 0.167 0.75
0.291   0.257         0.175          0.119          0.63            0.262            0.010                    0.5 0.167 0
0.386   0.239         0.162          0.109          0.36            0.226            0.011                    0.438 0.833 0.25

Peaks in that Monte Carlo, polymorph S8
spins  peak of m's variance (K)  maximum of smoothed C (K)  its height (k_B a spin)
512    0.17                      0.165                      1.78
1280   0.16                      0.165                      1.65
3072   0.17                      0.165                      1.81
peak of m's variance for 8 sets of couplings drawn from the fit's errors, each cooled through half as many temperatures, 512 spins (K): 0.12, 0.17, 0.08, 0.18, 0.07, 0.18, 0.17, 0.15
their standard deviation (K): 0.04
m at the lowest temperature (0.00975 K), from the smallest cell to the largest: 0.978, 0.977, 0.976
the largest cell's strongest wavevector at the 41 temperatures below the peak: 0.5 0 0 at 41
its highest m there: 0.976

The lowest order after its own relaxation in r²SCAN+U+D4, polymorph S8. A supercell has its own k-mesh, so this energy doesn't compare with the primitive cell's
state         atoms  volume (Å³ an atom)  space group  E (eV)         gap (eV)  moments (μB)
lowest order  128    21.776               P1           -245686.32135  2.25      Ce |m| 0.97 to 0.99



Our DFT code, the run with spin–orbit coupling, polymorph S8. Fully relativistic potentials give this energy a zero of its own.
  R²SCAN+U gives a shell that isn't half full too little orbital moment, in an f shell by several times, so its orbital and total
  moments here are unreliable
Magnetization: |M| = 0.0000 μB,  M = (-0.0000, -0.0000, -0.0000) μB
E sigma→0 (E₀):  -245397.940960 eV
Magnetization: |M| = 0.0000 μB,  M = (-0.0000, -0.0000, +0.0000) μB
E sigma→0 (E₀):  -245397.940966 eV
--- Hubbard shell moments (per corrected site; Tr N in electrons; μ in μ_B) ---
  shell 0 (Ce): Tr N=1.1309  μ_S=(+0.9958, +0.0001, -0.0001)  μ_L=(-0.2024, -0.0058, +0.0018)  μ=(+0.7933, -0.0057, +0.0017)
  shell 1 (Ce): Tr N=1.1246  μ_S=(-0.9992, +0.0001, -0.0000)  μ_L=(+0.2014, -0.0006, +0.0015)  μ=(-0.7978, -0.0004, +0.0015)
  shell 2 (Ce): Tr N=1.1225  μ_S=(-0.9920, -0.0001, +0.0000)  μ_L=(+0.1960, +0.0026, +0.0025)  μ=(-0.7960, +0.0025, +0.0025)
  shell 3 (Ce): Tr N=1.1231  μ_S=(-0.9983, +0.0001, -0.0001)  μ_L=(+0.2020, -0.0013, +0.0005)  μ=(-0.7963, -0.0011, +0.0004)
  shell 4 (Ce): Tr N=1.1234  μ_S=(+0.9949, +0.0001, -0.0001)  μ_L=(-0.2043, -0.0071, +0.0025)  μ=(+0.7906, -0.0070, +0.0025)
  (the other shells' lines are left out)

Our DFT code, high-frequency dielectric response in HSE06, polymorph S8
The run left the spins that it started with, so it sets no share of exact exchange, and the final method is HSE06+D4.

On the structure relaxed in HSE06+D4, polymorph S8 (128 atoms, P1, 21.162 Å³ an atom). The gaps are between the points of a coarse k-mesh, and so are upper limits
method and order          E (eV)         gap (eV)  net moment (μB)  moments (μB)
HSE06+D4, lowest order    -245166.65001  3.2       0.0              Ce |m| 0.96 to 0.98
HSE06+D4, parallel spins  -245166.65078  3.144     16.0             Ce |m| 0.96 to 0.98

The lowest order's own cell after that relaxation, and its moments over 0.3 μB, polymorph S8
a =  11.3102   0.0076   0.0155  (Å; length 11.310)
b =   0.1948 -13.0076   0.0073  (Å; length 13.009)
c =  -4.4795   3.7621 -18.4200  (Å; length 19.327)
element  fractional position   moment (μB)
Ce       0.9837 0.1065 0.7388  -0.98
Ce       0.1643 0.5534 0.6053  -0.96
Ce       0.1094 0.8527 0.4878  +0.98
Ce       0.7999 0.3002 0.3532  -0.96
Ce       0.7415 0.6054 0.2389  +0.98
Ce       0.9220 0.0509 0.1006  +0.96
Ce       0.3573 0.3590 0.9920  +0.98
Ce       0.0536 0.8037 0.8530  -0.96
Ce       0.4840 0.1062 0.7392  +0.98
Ce       0.6641 0.5540 0.6052  +0.96
Ce       0.6093 0.8529 0.4877  -0.98
Ce       0.2999 0.3001 0.3533  +0.96
Ce       0.2415 0.6054 0.2389  -0.98
Ce       0.4220 0.0510 0.1006  -0.96
Ce       0.8573 0.3590 0.9921  -0.98
Ce       0.5537 0.8036 0.8532  +0.96
